# A search for surface states for S3071: SiMo3H22

Its self-consistent runs, the preliminary ones and those for corrections included. Energies and band edges depend on the cutoff and k-points, and different programs and functionals share no zero. A gap that is reported also takes in k-points off these meshes
| Program | Functional | Cutoff (eV) | Cell | Å³/atom | k-points | Energy (eV) | Band edges on its mesh (eV) | Pressure (GPa) | Largest force (eV/Å) |
| --- | --- | --- | --- | --- | --- | --- | --- | --- | --- |
| Our DFT code | r2scan+rvv10 | 500 | Mo3Si1H22 | 8.138 | 26 | −15884.26823 | 4.6087 4.9716 | −0.074 | 0.0418 |
| Our DFT code | r2scan+rvv10 | 500 | Mo3Si1H22 | 8.138 | 98 | −15884.26524 | 4.6162 4.9470 | −0.073 | 0.0565 |
| Our DFT code | r2scan+rvv10 | 500 | Mo3Si1H22 | 8.138 | 61 | −15884.26380 | 4.6119 4.9641 |  |  |
| Our DFT code | r2scan+rvv10 | 500 | H66Mo9Si3 | 14.537 | 16 | −47650.49275 | 0.7930 0.7979 | −0.538 | 2.8600 |
| Our DFT code | r2scan+rvv10 | 500 | Mo3Si1H22 | 8.138 | 92 | −15884.26379 | 4.6119 4.9570 | −0.071 | 0.0501 |
| Our DFT code | r2scan+rvv10 | 500 | H66Mo9Si3 | 14.537 | 46 | −47650.49806 | 0.7248 0.7428 | −0.540 | 2.8600 |
| Our DFT code | r2scan+rvv10 | 500 | Mo3Si1H22 | 8.138 | 496 | −15884.26338 | 4.6097 4.9545 | −0.071 | 0.0549 |
| Our DFT code | r2scan+rvv10 | 500 | H44Mo6Si2 | 17.737 | 10 | −31767.46076 |  | −0.525 | 0.2307 |
| Our DFT code | r2scan+rvv10 | 500 | H44Mo6Si2 | 17.737 | 26 | −31767.45432 | −0.3879 −0.3501 | −0.519 | 0.1996 |
| Our DFT code | r2scan+rvv10 | 500 | H44Mo6Si2 | 17.737 | 46 | −31767.44609 | −0.3891 −0.3584 | −0.517 | 0.2011 |
| Our DFT code | r2scan+rvv10 | 500 | H66Mo9Si3 | 11.801 | 22 | −47652.45271 | 2.1144 2.1603 | −0.031 | 0.2264 |
| Our DFT code | r2scan+rvv10 | 500 | Mo3Si1H22 | 8.138 | 84 | −15884.26381 | 4.6119 4.9570 | −0.071 | 0.0501 |
| Our DFT code | r2scan+rvv10 | 500 | H66Mo9Si3 | 11.801 | 74 | −47652.46119 | 2.0543 2.2301 | −0.031 | 0.2217 |
| Our DFT code | r2scan+rvv10 | 500 | Mo3Si1H22 | 8.138 | 506 | −15884.26338 | 4.6097 4.9544 | −0.071 | 0.0549 |
| Our DFT code | r2scan+rvv10 | 500 | H44Mo6Si2 | 13.632 | 18 | −31768.21069 | 1.3159 1.3810 | −0.029 | 0.0846 |
| Our DFT code | r2scan+rvv10 | 500 | H44Mo6Si2 | 13.632 | 31 | −31768.20973 | 1.2559 1.4436 | −0.031 | 0.1042 |
| Our DFT code | r2scan+rvv10 | 500 | H44Mo6Si2 | 13.632 | 74 | −31768.21171 | 1.2546 1.4382 | −0.032 | 0.0967 |
| Our DFT code | r2scan+rvv10 | 500 | H66Mo9Si3 | 13.642 | 16 | −47652.38479 | 1.3509 1.4367 | −0.038 | 0.1941 |
| Our DFT code | r2scan+rvv10 | 500 | Mo3Si1H22 | 8.138 | 76 | −15884.26379 | 4.6119 4.9622 | −0.071 | 0.0501 |
| Our DFT code | r2scan+rvv10 | 500 | H66Mo9Si3 | 13.642 | 56 | −47652.38877 | 1.2726 1.5193 | −0.038 | 0.1941 |
| Our DFT code | r2scan+rvv10 | 500 | Mo3Si1H22 | 8.138 | 544 | −15884.26338 | 4.6097 4.9538 | −0.071 | 0.0549 |
| Our DFT code | r2scan+rvv10 | 500 | H44Mo6Si2 | 16.394 | 13 | −31768.16752 | 0.4744 0.5945 | −0.008 | 0.0591 |
| Our DFT code | r2scan+rvv10 | 500 | H44Mo6Si2 | 16.394 | 16 | −31768.15830 | 0.4774 0.5889 | −0.006 | 0.0432 |
| Our DFT code | r2scan+rvv10 | 500 | H66Si3Mo9 | 15.531 | 16 | −47647.88634 |  | −0.517 | 2.4977 |
| Our DFT code | r2scan+rvv10 | 500 | Mo3Si1H22 | 8.138 | 106 | −15884.26380 | 4.6119 4.9608 | −0.071 | 0.0501 |
| Our DFT code | r2scan+rvv10 | 500 | H66Si3Mo9 | 15.531 | 46 | −47647.90641 |  | −0.512 | 2.4943 |
| Our DFT code | r2scan+rvv10 | 500 | Mo3Si1H22 | 8.138 | 586 | −15884.26338 | 4.6097 4.9546 | −0.071 | 0.0549 |
| Our DFT code | r2scan+rvv10 | 500 | H44Si2Mo6 | 19.228 | 10 | −31767.27085 | −0.5611 −0.3769 | −0.097 | 0.6780 |
| Our DFT code | r2scan+rvv10 | 500 | H44Si2Mo6 | 19.228 | 16 | −31767.25663 | −0.5669 −0.5197 | −0.098 | 0.6734 |
| Our DFT code | r2scan+rvv10 | 500 | H66Mo9Si3 | 13.642 | 13 | −47652.43463 | 1.3399 1.4331 | −0.011 | 0.0447 |
| Our DFT code | r2scan+rvv10 | 500 | H66Mo9Si3 | 13.642 | 26 | −47652.42187 | 1.2656 1.5104 | −0.009 | 0.0643 |
| Our DFT code | r2scan+rvv10 | 500 | H66Mo9Si3 | 13.642 | 56 | −47652.42461 | 1.2650 1.5084 | −0.010 | 0.0627 |
| Our DFT code | r2scan+rvv10 | 500 | Mo3Si1H22 | 8.138 | 52 | −15884.26427 | 4.6154 4.9564 | −0.072 | 0.0572 |
